# Inelastic neutron scattering: VCo5F20, polymorph S3

The nominal charges in VCo5F20 are V +5, Co +3 and F -1.

Inelastic neutron scattering of polymorph S3: peaks of a powder's coherent one-phonon spectrum at 20 K, from the learned potential's phonons, averaged over Q from 2 to 10 1/Å
A peak is a bin, 1.30 meV wide, that stands over three combined standard errors above the dip between it and any higher one. The search starts after the first bin that lies wholly above 0.1 THz, and at most the ten highest are listed.
| Energy (meV) | THz | S (fm² per meV and atom) | Standard error of S over ten batches of directions |
| --- | --- | --- | --- |
| 5.9 | 1.42 | 0.1549 | ±0.0030 |
| 8.5 | 2.05 | 0.1225 | ±0.0018 |
| 12.4 | 2.99 | 0.1194 | ±0.0015 |
| 20.2 | 4.88 | 0.0990 | ±0.0016 |
| 25.4 | 6.14 | 0.0793 | ±0.0008 |
| 29.3 | 7.09 | 0.0702 | ±0.0008 |
| 31.9 | 7.72 | 0.0525 | ±0.0004 |
| 35.8 | 8.66 | 0.0423 | ±0.0007 |
| 38.4 | 9.29 | 0.0623 | ±0.0007 |
| 60.6 | 14.65 | 0.0203 | ±0.0003 |

Limits and warnings
The bars cover the sampling alone. Incoherent scattering, absorption, scattering by several phonons and the modes' widths are left out, as is which Q and E an instrument can reach.
For these phonons DFT's structure of S3 was relaxed afresh in the learned potential, which changed it by 0.5% in volume and up to 0.57 Å in an atom's place. The phonons are those of the result, which can differ from the search's structure too.
With the force constants interpolated between the supercell's own wave vectors, S3 has imaginary modes down to 0.12i THz, which are left out of any sum that meets them. At q = (0, 0, 1/2) in the conventional cell's reciprocal axes, interpolation gives 0.12i THz, and a supercell that holds that wave vector gives 0.30 THz. So that mode is an artefact of the interpolation.
In S3 45% of the rms force at 600 K isn't harmonic, so its values at that temperature and above are rough.
No separate long-range electric term is added to the phonons, so the splitting of longitudinal from transverse optical modes is missing at Γ and rough near it.
The potential has no spins, and magnetic scattering is left out.

Wall time and hardware
The phonons, the pair distributions and the neutron spectra together, in the learned potential, for S3 (52 atoms in the cell): 35 s on one H100 and 20 CPU cores, both shared with up to five other calculations.


Relaxed in the learned potential, S3 has the same structure as S1, with no atom over 0.01 Å from its counterpart. So these values
  are that one structure's, and can't tell those polymorphs apart.